# The study of a defect for S1: Nb5Ag3Cl28

Its self-consistent runs, the preliminary ones and those for corrections included. Energies and band edges depend on the cutoff and k-points, and different programs and functionals share no zero. A gap that is reported also takes in k-points off these meshes
| Program | Functional | Cutoff (eV) | Cell | Å³/atom | k-points | Energy (eV) | Band edges on its mesh (eV) | Pressure (GPa) | Largest force (eV/Å) |
| --- | --- | --- | --- | --- | --- | --- | --- | --- | --- |
| Our DFT code | r2scan+rvv10 | 500 | Ag3Nb5Cl28 | 25.504 | 7 | −75986.77724 | 3.2308 4.8816 | −0.051 | 0.0404 |
| Our DFT code | r2scan+rvv10 | 500 | Ag3Nb5Cl28 | 25.455 | 7 | −75986.78264 | 3.2548 4.8846 | 0.000 | 0.0016 |
| Our DFT code | r2scan+rvv10 | 500 | Ag3Nb5Cl28 | 25.455 | 26 | −75986.78270 | 3.2458 4.8730 | 0.001 | 0.0017 |
| Our DFT code | r2scan (the frozen core as stored) | 500 | Ag3Nb5Cl28 | 25.455 | 7 | −76017.54216 | 3.2558 4.8876 | 0.786 | 0.0456 |
| Our DFT code | r2scan (the frozen core as stored) | 500 | Ag3Nb5Cl28 | 25.455 | 26 | −76017.54222 | 3.2469 4.8767 | 0.786 | 0.0456 |
| Our DFT code | r2scan (the frozen core as stored) | 500 | Ag3Nb5Cl28 | 25.455 | 26 | −76017.54222 | 3.2469 4.8767 |  |  |
| Our DFT code | hse06 (the frozen core as stored) | 500 | Ag3Nb5Cl28 | 25.455 | 4 | −75838.42036 | 2.6458 5.1730 |  |  |
| Our DFT code | r2scan (the frozen core as stored) | 500 | Ag3Nb5Cl28 | 25.455 | 14 | −76017.54222 | 3.2573 4.8767 | 0.786 | 0.0456 |
| VASP | r2scan | 330 | Ag3Nb5Cl28 | 25.455 | 14 | −404.07737 |  | 1.418 | 0.2122 |
| VASP | r2scan+rvv10 | 330 | Ag3Nb5Cl28 | 25.455 | 14 | −396.04170 |  | 0.657 | 0.2522 |
| Our DFT code | r2scan | 500 | Ag3Nb5Cl28 | 25.455 | 7 | −76017.55813 | 3.2620 4.8941 | 0.821 | 0.0365 |
| Our DFT code | r2scan | 500 | Ag3Nb5Cl28 | 25.455 | 26 | −76017.55818 | 3.2530 4.8831 | 0.821 | 0.0365 |
| Our DFT code | r2scan | 500 | Ag3Nb5Cl28 | 25.455 | 7 | −76017.55813 | 3.2620 4.8941 |  |  |
| Our DFT code | r2scan | 500 | Ag3Nb5Cl28 | 25.455 | 10 | −76017.55812 | 3.2620 4.8832 |  |  |
| VASP | r2scan+rvv10 | 330 | Ag1 | 17.278 | 104 | −21.04334 |  | −2.380 | 0.0000 |
| VASP | r2scan+rvv10 | 330 | Nb1 | 18.044 | 104 | −24.53691 |  | 1.638 | 0.0000 |
| Our DFT code | r2scan+rvv10 (spin) | 500 | Ag1Cl1 | 21.444 | 16 | −8686.32911 | 7.6884 9.1034 | −1.592 | 0.0000 |
| Our DFT code | r2scan+rvv10 | 500 | Ag1Cl1 | 20.750 | 10 | −8686.33446 | 8.1043 9.6747 | 0.123 | 0.0000 |
| Our DFT code | r2scan+rvv10 | 500 | Ag1Cl1 | 20.750 | 45 | −8686.33622 | 8.2573 9.6741 | 0.096 | 0.0000 |
| Our DFT code | r2scan+rvv10 (spin) | 500 | Nb6Cl30 | 30.411 | 5 | −59912.92967 | 0.4657 2.9924 | −0.778 | 0.1306 |
| Our DFT code | r2scan+rvv10 | 500 | Nb6Cl30 | 25.969 | 5 | −59913.58807 | 2.0011 4.4513 | −0.007 | 0.0087 |
| Our DFT code | r2scan+rvv10 | 500 | Nb6Cl30 | 25.969 | 5 | −59913.58807 | 2.0011 4.4514 | −0.007 | 0.0087 |
| Our DFT code | r2scan+rvv10 | 500 | Nb6Cl30 | 25.969 | 18 | −59913.58890 | 2.0010 4.4514 | −0.008 | 0.0086 |
| Our DFT code | r2scan+rvv10 (spin) | 500 | Ag5Cl6 | 22.174 | 15 | −44515.05994 |  | −1.406 | 0.0871 |
| Our DFT code | r2scan+rvv10 | 500 | Ag5Cl6 | 21.393 | 24 | −44515.06865 |  | 0.059 | 0.0316 |
| Our DFT code | r2scan+rvv10 (spin) | 420 | Ag5Cl6 | 21.393 | 30 | −44515.04355 |  | 0.056 | 0.0263 |
| Our DFT code | r2scan+rvv10 | 420 | Ag5Cl6 | 21.393 | 30 | −44515.04355 |  | 0.055 | 0.0260 |
| Our DFT code | r2scan+rvv10 | 500 | Ag5Cl6 | 21.393 | 129 | −44515.06819 |  | 0.062 | 0.0360 |
| Our DFT code | r2scan+rvv10 (spin) | 420 | Ag5Cl6 | 21.393 | 30 | −44515.01133 |  | 0.144 | 0.0248 |
| Our DFT code | r2scan+rvv10 (spin) | 500 | Ag7Cl8 | 21.965 | 4 | −61887.70099 |  | −1.790 | 0.0098 |
| Our DFT code | r2scan+rvv10 | 500 | Ag7Cl8 | 21.161 | 8 | −61887.73423 |  | −0.019 | 0.0003 |
| Our DFT code | r2scan+rvv10 (spin) | 420 | Ag7Cl8 | 21.161 | 8 | −61887.69752 |  | −0.024 | 0.0000 |
| Our DFT code | r2scan+rvv10 | 420 | Ag7Cl8 | 21.161 | 8 | −61887.69753 |  | −0.025 | 0.0012 |
| Our DFT code | r2scan+rvv10 (spin) | 420 | Ag7Cl8 | 21.161 | 8 | −61887.69752 |  | −0.023 | 0.0000 |
| Our DFT code | r2scan+rvv10 (spin) | 420 | Ag7Cl8 | 21.161 | 13 | −61887.69753 |  | −0.023 | 0.0009 |
| Our DFT code | r2scan+rvv10 (spin) | 420 | Ag7Cl8 | 21.161 | 13 | −61887.69753 |  | −0.022 | 0.0003 |
| Our DFT code | r2scan+rvv10 | 500 | Ag7Cl8 | 21.161 | 20 | −61887.70993 |  | 0.029 | 0.0069 |

Its other runs
| Program | Run | Functional | Cutoff or basis | Atoms | k-mesh | Charge | Energy (eV) | Levels round the gap (eV) |
| --- | --- | --- | --- | --- | --- | --- | --- | --- |
| VASP | supercell | pbesol | 300 eV | 72 | one point |  | −317.06890 | 0.902 0.927 2.223 2.227 |
| VASP | supercell | pbesol | 300 eV | 71 | one point | -1 | −312.07791 | 0.761 0.812 2.039 2.112 |
| VASP | supercell | pbesol | 300 eV | 71 | one point | -1 | −311.99651 | 0.840 0.867 2.017 2.048 |
| VASP | supercell | pbesol | 300 eV | 71 | one point | -1 | −311.94460 | 0.795 0.853 2.034 2.048 |
| VASP | supercell | pbesol | 300 eV | 71 | one point | +1 | −313.56480 | 0.573 0.651 0.707 2.105 |
| VASP | supercell | pbesol | 300 eV | 71 | one point | +1 | −313.59920 | 0.598 0.689 0.726 2.113 |
| VASP | supercell | pbesol | 300 eV | 71 | one point | +1 | −312.98898 | 0.932 0.983 1.840 1.906 |
| VASP | supercell | pbesol | 300 eV | 71 | one point | -1 | −312.07456 | 0.775 0.829 2.056 2.116 |
| VASP | supercell | pbesol | 300 eV | 71 | one point |  | −312.89471 | 0.633 0.699 2.107 2.142; 0.650 0.725 0.777 2.107 |
| VASP | supercell | pbesol | 300 eV | 71 | one point |  | −312.87181 | 0.680 0.717 2.136 2.162; 0.652 0.775 0.848 2.137 |
| VASP | supercell | pbesol | 300 eV | 71 | one point |  | −312.88842 | 0.622 0.674 2.113 2.150; 0.642 0.668 0.794 2.114 |
| VASP | supercell | r2scan+rvv10 | 330 eV | 72 | one point |  | −792.11455 | 0.582 0.596 2.177 2.184 |
| VASP | supercell | r2scan+rvv10 | 330 eV | 71 | one point | -1 | −769.26056 | 0.451 0.504 1.972 2.075 |
| VASP | supercell | r2scan+rvv10 | 330 eV | 71 | one point | +1 | −769.61012 | 0.652 0.673 1.796 1.840 |
| VASP | supercell distorted for a carrier | pbesol | 300 eV | 71 | one point | -1 | −311.70626 | 0.839 1.530 2.002 2.084 |
| VASP | supercell distorted for a carrier | pbesol | 300 eV | 71 | one point | -1 | −311.79281 | 0.923 1.432 2.005 2.085 |
| VASP | supercell distorted for a carrier | pbesol | 300 eV | 71 | one point | -1 | −311.71023 | 0.797 1.474 2.106 2.156 |
| VASP | supercell distorted for a carrier | r2scan+rvv10 | 330 eV | 71 | one point | -1 | −768.93009 | 0.675 1.257 1.943 2.051 |
| VASP | supercell | pbesol | 300 eV | 71 | one point | -1 | −312.07731 | 0.750 0.852 2.048 2.120 |
| VASP | supercell | pbesol | 300 eV | 72 | one point |  | −317.06523 | 0.890 0.924 2.223 2.229 |
